# Excerpts of the DFT runs: TiRe6Si2O18

Calculated with VASP (r²SCAN+rVV10).

The nominal charges in TiRe6Si2O18 are Ti +4, Re +4, Si +4 and O -2.

VASP, the last line of OSZICAR for every state that had DFT:
polymorph S1, state S1, 27 atoms: 1 F= -.51674405E+03 E0= -.51674405E+03  d E =-.923556E-08
    E0 / atoms = -516.74405 / 27 = -19.13867 eV
polymorph S1, state F1-SQS, 54 atoms: 1 F= -.10326775E+04 E0= -.10326775E+04  d E =-.497807E-12
    E0 / atoms = -1032.67750 / 54 = -19.12366 eV
polymorph S8, state S8, 54 atoms: 1 F= -.10325193E+04 E0= -.10325193E+04  d E =-.328225E-20
    E0 / atoms = -1032.51930 / 54 = -19.12073 eV

VASP's OSZICAR for state S1:
       N       E                     dE             d eps       ncg     rms          rms(c)
DAV:   1    -0.517689638141E+03   -0.51769E+03   -0.92085E+00  6256   0.233E+01    0.338E+01
DAV:   2    -0.518721365645E+03   -0.10317E+01   -0.30399E+01  6600   0.457E+01    0.341E+01
DAV:   3    -0.517172765613E+03    0.15486E+01   -0.85683E-01  6584   0.963E+00    0.320E+01
DAV:   4    -0.528764493609E+03   -0.11592E+02   -0.74172E+00  6528   0.360E+01    0.423E+01
DAV:   5    -0.527476169618E+03    0.12883E+01   -0.18708E+02  6496   0.176E+02    0.212E+01
DAV:   6    -0.530271946062E+03   -0.27958E+01   -0.83050E+01  7144   0.274E+01    0.169E+01
DAV:   7    -0.523832430411E+03    0.64395E+01   -0.27208E+00  6522   0.137E+01    0.128E+01
DAV:   8    -0.520716724765E+03    0.31157E+01   -0.17466E+00  7152   0.855E+00    0.993E+00
DAV:   9    -0.518646734776E+03    0.20700E+01   -0.83768E-01  6856   0.700E+00    0.690E+00
DAV:  10    -0.518102133745E+03    0.54460E+00   -0.17189E-01  7040   0.279E+00    0.597E+00
DAV:  11    -0.517780406400E+03    0.32173E+00   -0.35270E-02  6792   0.194E+00    0.537E+00
DAV:  12    -0.516950361016E+03    0.83005E+00   -0.38960E-01  6464   0.720E+00    0.283E+00
DAV:  13    -0.516861976604E+03    0.88384E-01   -0.12124E-01  6928   0.220E+00    0.188E+00
DAV:  14    -0.516875858902E+03   -0.13882E-01   -0.59977E-03  7310   0.564E-01    0.197E+00
DAV:  15    -0.516775156303E+03    0.10070E+00   -0.44869E-02  6504   0.292E+00    0.867E-01
DAV:  16    -0.516752718361E+03    0.22438E-01   -0.32013E-02  6950   0.194E+00    0.294E-01
DAV:  17    -0.516749857316E+03    0.28610E-02   -0.92893E-03  6922   0.601E-01    0.236E-01
DAV:  18    -0.516749592161E+03    0.26516E-03   -0.20534E-03  6554   0.242E-01    0.286E-01
DAV:  19    -0.516749488539E+03    0.10362E-03   -0.20335E-04  6602   0.138E-01    0.262E-01
DAV:  20    -0.516750510169E+03   -0.10216E-02   -0.13621E-04  6294   0.182E-01    0.253E-01
DAV:  21    -0.516751746906E+03   -0.12367E-02   -0.34189E-03  6476   0.453E-01    0.541E-01
DAV:  22    -0.516747272109E+03    0.44748E-02   -0.18221E-03  7236   0.684E-01    0.271E-01
DAV:  23    -0.516744517350E+03    0.27548E-02   -0.45762E-03  6960   0.792E-01    0.161E-01
DAV:  24    -0.516744046769E+03    0.47058E-03   -0.28174E-03  6836   0.422E-01    0.119E-01
DAV:  25    -0.516744052112E+03   -0.53426E-05   -0.44313E-04  5932   0.145E-01    0.112E-01
DAV:  26    -0.516744039446E+03    0.12666E-04   -0.10108E-05  3140   0.380E-02    0.120E-01
DAV:  27    -0.516744046821E+03   -0.73753E-05   -0.60964E-05  4732   0.853E-02
   1 F= -.51674405E+03 E0= -.51674405E+03  d E =-.923556E-08

VASP's OUTCAR for state S1, positions and forces, with the atoms in the order O O O O O O O O O O O O O O O O O O Si Si Ti Re Re Re Re Re Re:
 POSITION                                       TOTAL-FORCE (eV/Angst)
 -----------------------------------------------------------------------------------
      0.75552      1.30860      1.20686         0.003647      0.006317      0.040080
     -1.59798      2.76778     10.24572        -0.002463      0.004266     -0.012614
      3.18199     -0.00000      5.73917         0.000423     -0.000000      0.021484
      1.59099      2.75568      8.18624         0.000212      0.000367     -0.021484
      1.59798      2.76778      3.67969         0.002463      0.004266      0.012614
      1.55289      2.68969     12.71855        -0.003647     -0.006317     -0.040080
      0.71043      1.23051     10.24572        -0.002463     -0.004266     -0.012614
      0.71742      1.24261      5.73917        -0.000212     -0.000367      0.021484
      1.51104     -0.00000     12.71855         0.007294     -0.000000     -0.040080
      1.43484     -0.00000      8.18624        -0.000423      0.000000     -0.021484
      1.42087     -0.00000      3.67969        -0.004926      0.000000      0.012614
     -1.59099      2.75568      5.73917        -0.000212      0.000367      0.021484
     -1.55289      2.68969      1.20686         0.003647     -0.006317      0.040080
      3.19596     -0.00000     10.24572         0.004926     -0.000000     -0.012614
      3.10579     -0.00000      1.20686        -0.007294      0.000000      0.040080
     -0.71742      1.24261      8.18624         0.000212     -0.000367     -0.021484
     -0.75552      1.30860     12.71855        -0.003647      0.006317     -0.040080
     -0.71043      1.23051      3.67969         0.002463     -0.004266      0.012614
      0.00000      0.00000      4.71389         0.000000     -0.000000     -0.049777
      0.00000      0.00000      9.21152         0.000000     -0.000000      0.049777
      0.00000      0.00000      0.00000         0.000000     -0.000000      0.000000
      2.30841      1.33276      6.96271         0.000000     -0.000000      0.000000
      2.30841      1.33276     11.46324         0.000000     -0.000000      0.051982
      2.30841      1.33276      2.46217         0.000000      0.000000     -0.051982
      0.00000      2.66552     11.46324         0.000000     -0.000000      0.051982
      0.00000      2.66552      6.96271         0.000000     -0.000000      0.000000
      0.00000      2.66552      2.46217         0.000000      0.000000     -0.051982
 -----------------------------------------------------------------------------------
    total drift:                                0.000000     -0.000000     -0.000000
